# An interface by DFT for S1: Os5Pd3

Its self-consistent runs, the preliminary ones and those for corrections included. Energies and band edges depend on the cutoff and k-points, and different programs and functionals share no zero
| Program | Functional | Cutoff (eV) | Cell | Å³/atom | k-points | Energy (eV) | Pressure (GPa) | Largest force (eV/Å) |
| --- | --- | --- | --- | --- | --- | --- | --- | --- |
| Our DFT code | r2scan | 500 | Os10Pd6 | 14.237 | 14 | −155890.34369 | 2.251 | 0.1654 |
| Our DFT code | r2scan | 500 | Os10Pd6 | 14.341 | 24 | −155890.40636 | −0.008 | 0.0021 |
| Our DFT code | r2scan | 500 | Os10Pd6 | 14.341 | 52 | −155890.43532 | −0.044 | 0.0444 |
| Our DFT code | r2scan | 500 | Al1 | 16.241 | 29 | −540.40094 | −1.466 | 0.0000 |
| Our DFT code | r2scan | 500 | Al1 | 15.899 | 172 | −540.41248 | 0.001 | 0.0000 |
| Our DFT code | r2scan | 500 | Al1 | 15.913 | 364 | −540.41011 | 0.000 | 0.0000 |
| Our DFT code | r2scan | 500 | Pd6Os10 | 19.258 | 24 | −155889.24547 | −0.598 | 0.0277 |
| Our DFT code | r2scan | 500 | Pd6Os10 | 19.258 | 44 | −155889.27762 | −0.633 | 0.0190 |
| Our DFT code | r2scan | 500 | Os10Pd6 | 14.341 | 222 | −155890.43618 | −0.008 | 0.0235 |
| Our DFT code | r2scan | 500 | Pd6Os10 | 19.258 | 24 | −155889.24568 | −0.711 | 0.0085 |
| Our DFT code | r2scan | 500 | Al5 | 31.949 | 21 | −2701.23029 | −1.142 | 0.0045 |
| Our DFT code | r2scan | 500 | Al5 | 31.949 | 44 | −2701.24381 | −1.179 | 0.0195 |
| Our DFT code | r2scan | 500 | Al1 | 15.913 | 3051 | −540.41135 | 0.013 | 0.0000 |
| Our DFT code | r2scan | 500 | Al5 | 30.144 | 24 | −2701.26103 | 0.861 | 0.0071 |
| Our DFT code | r2scan | 500 | Pd6Os10Al5 | 18.230 | 16 | −158592.37569 | 0.889 | 0.0402 |
| Our DFT code | r2scan | 500 | Pd6Os10Al5 | 18.230 | 33 | −158592.37754 | 0.875 | 0.0650 |
| Our DFT code | r2scan | 500 | Pd6Os10 | 23.927 | 33 | −155889.26142 | −0.587 | 0.0163 |
| Our DFT code | r2scan | 500 | Al5 | 76.566 | 33 | −2701.25174 | 0.351 | 0.0208 |
| Our DFT code | r2scan | 500 | Al5 | 30.144 | 24 | −2701.26104 | 0.865 | 0.0060 |
| Our DFT code | r2scan | 500 | Pd6Os10Al5 | 18.243 | 16 | −158592.28951 | 0.809 | 0.0676 |
| Our DFT code | r2scan | 500 | Pd6Os10Al5 | 18.243 | 33 | −158592.25620 | 0.821 | 0.0504 |
| Our DFT code | r2scan | 500 | Pd6Os10 | 23.944 | 33 | −155889.26141 | −0.587 | 0.0162 |
| Our DFT code | r2scan | 500 | Al5 | 76.621 | 33 | −2701.25174 | 0.353 | 0.0208 |
